# Thermal expansion and heat capacity: Y12ZnSn4, polymorph F2

Y12ZnSn4 is treated as an alloy, with no charges.

The phonons here are calculated in the learned interatomic potential that was used for the structure search.

Polymorph F2's values are those of ordering F2-3 (Cm, 34 atoms) alone. It stands for 100% of the weight at 300 K, which is its own and that of any other orderings that weren't calculated and are assigned to it. It is periodic, so disorder among the sites isn't included. In DFT F2-1 relaxes to the same structure as F2-3, so their shares are added. In DFT F2-2 relaxes to the same structure as F2-3, so their shares are added.

## Polymorph F2

The ordering (Cm, 34 atoms) was taken from DFT and relaxed again in the learned potential, since phonons need a structure at rest in the forces that are used. Its volume went from 29.181 to 28.658 Å³ per atom, a change of −1.8%, and the furthest that an atom moved within the cell was 0.290 Å. The conventional cell is then a = 20.530, b = 9.233 and c = 14.532 Å, with α = 90.0°, β = 135.0° and γ = 90.0°.

The force constants come from moving each of the 34 atoms of the primitive cell by ±0.02 Å along three axes, in a supercell of 1462 atoms whose shortest repeat is 37.3 Å. On a mesh of 10×8×8 wave vectors, which avoids Γ, the frequencies reach 5.74 THz and average 3.41 THz. As interpolated, the lowest is imaginary, at 0.44i THz, and the 0.30% of the modes that are imaginary or under 0.1 THz are left out of every sum.

The softest interpolated modes were calculated again in supercells that hold their wave vectors, which are given in the conventional cell's reciprocal axes.

| q | Atoms in the supercell | Lowest mode as interpolated (THz) | Calculated directly (THz) |
| --- | --- | --- | --- |
| (−1, 0, 1) | 68 | 0.45i | 0.46i |

The harmonic modes give the following.

| T (K) | Heat capacity at a fixed cell (J/(K mol of atoms)) | Vibrational entropy (J/(K mol of atoms)) |
| --- | --- | --- |
| 50 | 11.52 | 6.61 |
| 100 | 19.67 | 17.64 |
| 150 | 22.30 | 26.20 |
| 200 | 23.36 | 32.78 |
| 250 | 23.89 | 38.06 |
| 300 | 24.18 | 42.44 |
| 350 | 24.36 | 46.18 |
| 400 | 24.48 | 49.44 |
| 450 | 24.56 | 52.33 |
| 500 | 24.62 | 54.92 |
| 600 | 24.69 | 59.42 |
| 700 | 24.74 | 63.23 |
| 800 | 24.77 | 66.53 |
| 900 | 24.79 | 69.45 |
| 1000 | 24.80 | 72.06 |

As a test, six supercells were drawn from the harmonic phonons' own distribution of displacements, with zero-point motion. This is the rms force that the harmonic constants miss in them, as a share of the whole, at the first of 100, 300 and 600 K where it passes 40%. The test's supercell is smaller than the phonons', and has harmonic constants of its own. A large share need not shift an element's mean frequency much.

| T (K) | All atoms of F2 | Zn | Y | Sn |
| --- | --- | --- | --- | --- |
| 100 | 26% | 59% | 24% | 14% |
| 300 | 64% | 94% | 59% | 21% |

Polymorph F2's thermal expansion couldn't be calculated. To first order, warming to 300 K would strain it by 0.6% in the mean and 3.4% along one direction, and that theory is used only up to 1.7% and 3%. On the 10×8×8 mesh that gives the expansion, which can miss softer modes between its points, its lowest interpolated branch reaches 0.44i THz, and so soft a branch can make the strains from warming far too large. With the force constants interpolated between the supercell's own wave vectors, F2 has imaginary modes down to 0.45i THz, which are left out of any sum that meets them. At q = (−1, 0, 1) in the conventional cell's reciprocal axes, interpolation gives 0.45i THz, and a supercell that holds that wave vector gives 0.46i THz. So the structure may distort when cold, and values that hang on the lowest modes are unsure. In F2 64% of the rms force at 300 K isn't harmonic, so its values at that temperature and above are rough. For Zn in F2 59% of the rms force isn't harmonic at 100 K, so that element's motion is rough from there. Values above room temperature assume that the phase survives. The electrons' heat capacity is left out.
